# Phonons of S167 in DFT: RbMgAuBr4

Calculated with VASP (r²SCAN+rVV10) and phonopy.

## The displacements

| Run | Atom | Displacement (Å) | Energy above the undisplaced cell (meV) | Restoring force over displacement (eV/Å²) | Electronic steps |
| --- | --- | --- | --- | --- | --- |
| 1 | Mg 1 | −0.0074 −0.0118 −0.0143 | 1.11 | 5.380 | 40 |
| 2 | Mg 1 | −0.0200 0.0000 −0.0000 | 0.97 | 4.462 | 12 |
| 3 | Br 9 | −0.0074 −0.0118 −0.0143 | 1.04 | 6.502 | 13 |
| 4 | Br 9 | −0.0200 0.0000 −0.0000 | 0.17 | 2.059 | 13 |
| 5 | Br 13 | −0.0074 −0.0118 −0.0143 | 1.28 | 6.498 | 14 |
| 6 | Br 13 | −0.0200 0.0000 −0.0000 | 1.31 | 4.339 | 12 |
| 7 | Br 17 | −0.0074 −0.0118 −0.0143 | 0.81 | 3.530 | 12 |
| 8 | Br 17 | 0.0074 −0.0118 0.0143 | 0.83 | 4.699 | 13 |
| 9 | Br 17 | −0.0200 0.0000 −0.0000 | 0.22 | 1.359 | 14 |
| 10 | Rb 41 | −0.0074 −0.0118 −0.0143 | 0.34 | 1.236 | 14 |
| 11 | Rb 41 | −0.0200 0.0000 −0.0000 | 0.43 | 1.874 | 12 |
| 12 | Au 49 | −0.0074 −0.0118 −0.0143 | 1.92 | 9.565 | 12 |
| 13 | Au 49 | −0.0200 0.0000 −0.0000 | 0.28 | 1.710 | 12 |
| 14 | Mg 1 | 0.0074 0.0118 0.0143 | 1.05 | 5.494 | 43 |
| 15 | Mg 1 | 0.0200 0.0000 0.0000 | 0.75 | 4.133 | 12 |
| 16 | Br 9 | 0.0074 0.0118 0.0143 | 1.53 | 6.265 | 18 |
| 17 | Br 9 | 0.0200 0.0000 0.0000 | 0.65 | 2.059 | 13 |
| 18 | Br 13 | 0.0074 0.0118 0.0143 | 1.27 | 6.302 | 13 |
| 19 | Br 13 | 0.0200 0.0000 0.0000 | 0.37 | 4.065 | 12 |
| 20 | Br 17 | 0.0074 0.0118 0.0143 | 0.60 | 3.505 | 12 |
| 21 | Br 17 | −0.0074 0.0118 −0.0143 | 1.00 | 4.516 | 12 |
| 22 | Br 17 | 0.0200 0.0000 0.0000 | 0.33 | 1.393 | 12 |
| 23 | Rb 41 | 0.0074 0.0118 0.0143 | 0.17 | 1.282 | 12 |
| 24 | Rb 41 | 0.0200 0.0000 0.0000 | 0.32 | 1.874 | 12 |
| 25 | Au 49 | 0.0074 0.0118 0.0143 | 1.87 | 9.289 | 15 |
| 26 | Au 49 | 0.0200 0.0000 0.0000 | 0.39 | 1.670 | 13 |

## The run that the report quotes

```
DAV:   6    -0.104556211065E+04   -0.73477E-04   -0.11753E-02  1072   0.352E-01    0.110E+00
DAV:   7    -0.104555949587E+04    0.26148E-02   -0.63455E-03   968   0.236E-01    0.816E-01
DAV:   8    -0.104555948070E+04    0.15167E-04   -0.23471E-03  1120   0.149E-01    0.221E-01
DAV:   9    -0.104555941018E+04    0.70517E-04   -0.47124E-04  1024   0.692E-02    0.128E-01
DAV:  10    -0.104555937362E+04    0.36560E-04   -0.16362E-04  1088   0.461E-02    0.686E-02
DAV:  11    -0.104555937731E+04   -0.36846E-05   -0.45870E-05  1032   0.249E-02    0.171E-02
DAV:  12    -0.104555937858E+04   -0.12680E-05   -0.59748E-06   504   0.138E-02
   1 F= -.10455594E+04 E0= -.10455594E+04  d E =-.111559E-18
```

```
  FREE ENERGIE OF THE ION-ELECTRON SYSTEM (eV)
  ---------------------------------------------------
  free  energy   TOTEN  =     -1045.55937858 eV

  energy  without entropy=    -1045.55937858  energy(sigma->0) =    -1045.55937858
 POSITION                                       TOTAL-FORCE (eV/Angst)
 -----------------------------------------------------------------------------------
     -0.59813     -1.81738     -0.09975         0.003542     -0.001034     -0.000526
     -7.36184     -1.81738     -0.10788         0.004984     -0.000336      0.000452
     -0.59813     -9.08689     -0.09975         0.004962      0.000944     -0.000151
     -7.36184     -9.08689     -0.10788         0.004553     -0.000181      0.000984
    -12.92927    -12.72164      0.08347        -0.004662     -0.000563     -0.001064
     -6.16557    -12.72164      0.09161        -0.004659     -0.000204     -0.000089
    -12.92927     -5.45213      0.08347        -0.005102      0.000646      0.000038
     -6.16557     -5.45213      0.09161         0.000869      0.001029      0.004242
    -10.06333     -9.08689      4.02006        -0.012445     -0.000628     -0.012353
     -3.29963     -9.08689      4.02820        -0.011868     -0.000536     -0.012400
    -14.63129     -9.08689     -4.79010        -0.012515      0.000408     -0.012079
     -7.86759     -9.08689     -4.78197        -0.011849      0.000134     -0.012118
    -10.43515    -12.72164      0.76780         0.022796     -0.000024     -0.011206
     -3.67145    -12.72164      0.77593         0.022851      0.000231     -0.012081
    -10.43515     -5.45213      0.76780         0.022824     -0.000055     -0.012058
     -3.67145     -5.45213      0.77593         0.027407     -0.005652     -0.123149
    -13.29608     -3.65291     -1.77402        -0.001953      0.000515      0.009427
     -6.53238     -3.65291     -1.76589        -0.002897      0.000634      0.009013
    -13.29608    -10.92243     -1.77402        -0.002996      0.000713      0.009948
     -6.53238    -10.92243     -1.76589        -0.002479      0.000823      0.009552
    -13.29608     -7.25135     -1.77402        -0.002602     -0.000964      0.009287
     -6.53238     -7.25135     -1.76589        -0.005058     -0.002380      0.008434
     -8.72812     -7.25135      7.03614        -0.002598     -0.000409      0.009463
     -1.96442     -7.25135      7.04428        -0.002618     -0.000607      0.009352
     -0.23133     -7.28767      1.75775         0.003003     -0.000020     -0.009425
     -6.99503     -7.28767      1.74961         0.001530     -0.000476     -0.009803
     -4.79928     -7.28767     -7.05242         0.002858      0.001173     -0.008995
    -11.56298     -7.28767     -7.06055         0.002489      0.000971     -0.009189
     -0.23133    -10.88611      1.75775         0.003118     -0.001369     -0.008089
     -6.99503    -10.88611      1.74961         0.002597     -0.000702     -0.009332
     -0.23133     -3.61660      1.75775         0.003329     -0.000225     -0.009062
     -6.99503     -3.61660      1.74961         0.001676      0.000219     -0.009393
     -3.09225     -1.81738     -0.78407        -0.022493     -0.001293      0.012063
     -9.85596     -1.81738     -0.79221        -0.022904      0.000009      0.012132
     -3.09225     -9.08689     -0.78407        -0.023110     -0.000320      0.011420
     -9.85596     -9.08689     -0.79221        -0.022887      0.000087      0.012019
     -3.46407     -5.45213     -4.03634         0.002597     -0.005283     -0.133193
    -10.22777     -5.45213     -4.04447         0.012058      0.000115      0.012297
      1.10389     -5.45213      4.77383         0.012166      0.000176      0.012532
     -5.65982     -5.45213      4.76569         0.012066      0.000030      0.012945
      0.17655     -9.08689      4.80874         0.002487      0.001514      0.005379
     -6.58715     -9.08689      4.80061         0.002707      0.000138      0.004571
     -4.39140     -9.08689     -4.00142         0.002335     -0.001594      0.004512
    -11.15511     -9.08689     -4.00956         0.003110     -0.000075      0.004484
    -13.70396     -5.45213     -4.82502        -0.000568      0.000021     -0.004628
     -6.94025     -5.45213     -4.81688        -0.004423     -0.000039     -0.005271
     -9.13600     -5.45213      3.98515        -0.002661     -0.000153     -0.005109
     -2.37230     -5.45213      3.99329        -0.003453     -0.000145     -0.005886
     -3.38602     -5.46395     -1.64797         0.001194      0.014338      0.256080
    -10.14230     -5.45213     -1.64179        -0.002860     -0.000191      0.003161
     -3.37859    -12.72164     -1.63365        -0.002707     -0.000246      0.002959
    -10.14230    -12.72164     -1.64179        -0.002915     -0.000258      0.002022
    -10.14881     -9.08689      1.61738         0.002928      0.000359     -0.002888
     -3.38511     -9.08689      1.62551         0.002653      0.000775     -0.002564
    -10.14881     -1.81738      1.61738         0.002865      0.000154     -0.003365
     -3.38511     -1.81738      1.62551         0.002730     -0.000193     -0.003301
 -----------------------------------------------------------------------------------
    total drift:                                0.000351      0.000494      0.000686
```

## Frequencies at the wave vectors that the supercell holds, in THz

(0.500, 0.000, 0.500): 0.42 0.57 0.70 0.76 0.77 0.86 0.97 1.09 1.19 1.32 1.33 1.62 1.66 1.68 1.72 1.76 1.88 1.88 2.01 2.26 2.29 2.44 2.47 2.75 2.87 2.87 2.89 2.94 3.16 3.80 4.64 4.71 5.91 5.93 6.89 6.97 7.04 7.18 7.67 7.72 8.66 8.93

(0.000, 0.500, 0.500): 0.63 0.63 0.82 0.82 0.87 0.87 1.05 1.05 1.30 1.30 1.38 1.38 1.66 1.66 1.77 1.77 1.88 1.88 1.99 1.99 2.13 2.13 2.64 2.64 3.12 3.12 3.31 3.31 3.86 3.86 4.48 4.48 5.88 5.88 6.75 6.75 7.26 7.26 7.82 7.82 8.27 8.27

(0.500, 0.500, 0.000): 0.76 0.76 0.83 0.83 1.07 1.07 1.23 1.23 1.33 1.33 1.41 1.41 1.70 1.70 1.79 1.79 2.05 2.05 2.15 2.15 2.23 2.23 2.49 2.49 2.87 2.87 3.31 3.31 3.76 3.76 4.47 4.47 5.91 5.91 6.95 6.95 7.30 7.30 7.71 7.71 8.34 8.34

Further known sources of error: the electrons' incomplete convergence.
